# A search for the full decomposition for F2-1: CaCu5P4O16

Its self-consistent runs, the preliminary ones and those for corrections included. Energies and band edges depend on the cutoff and k-points, and different programs and functionals share no zero
| Program | Functional | Cutoff (eV) | Cell | Å³/atom | k-points | Energy (eV) | Pressure (GPa) | Largest force (eV/Å) |
| --- | --- | --- | --- | --- | --- | --- | --- | --- |
| VASP | r2scan+rvv10 (spin) | 500 | Cu3P2O8 | 10.890 | 26 | −117.58937 |  | 0.5190 |
| VASP | r2scan+rvv10 (spin) | 600 | Cu3P2O8 | 10.670 | 26 | −117.64246 | −0.038 | 0.0138 |
| VASP | r2scan+rvv10 (spin) | 600 | Cu3P2O8 | 10.670 | 76 | −117.64260 | −0.022 | 0.0144 |
| VASP | r2scan+rvv10 | 500 | Cu3P2O8 | 10.670 | 38 | −116.55848 |  | 0.3658 |
| VASP | r2scan+rvv10 (spin) | 500 | Cu3P2O8 | 10.670 | 38 | −117.64516 |  | 0.0185 |
| VASP | r2scan+rvv10 (spin) | 500 | Cu3P2O8 | 10.670 | 38 | −117.66843 |  | 0.0794 |
| VASP | r2scan+rvv10 (spin) | 500 | Cu6P4O16 | 10.670 | 22 | −235.34222 |  | 0.0918 |
| VASP | r2scan+rvv10 (spin) | 500 | Cu3P2O8 | 10.670 | 42 | −117.64555 |  | 0.0187 |
| VASP | r2scan+rvv10 (spin) | 500 | Cu6P4O16 | 10.670 | 20 | −235.30884 |  | 0.0985 |
| VASP | r2scan+rvv10 (spin) | 500 | Cu3P2O8 | 10.670 | 38 | −117.64598 |  | 0.0170 |
| VASP | r2scan+rvv10 (spin) | 600 | Cu3P2O8 | 10.670 | 76 | −117.66611 | 0.011 | 0.0824 |
| VASP | r2scan+rvv10 (spin) | 500 | Ca6Cu6P8O32 | 12.328 | 5 | −516.67561 |  | 0.5607 |
| VASP | r2scan+rvv10 (spin) | 600 | Ca6Cu6P8O32 | 12.021 | 4 | −516.92029 | 0.100 | 0.0188 |
| VASP | r2scan+rvv10 | 500 | Ca6Cu6P8O32 | 12.021 | 5 | −514.37500 |  | 0.4960 |
| VASP | r2scan+rvv10 (spin) | 500 | Ca6Cu6P8O32 | 12.021 | 5 | −516.86727 |  | 0.0380 |
| VASP | r2scan+rvv10 (spin) | 500 | Ca6Cu6P8O32 | 12.021 | 5 | −516.92081 |  | 0.1160 |
| VASP | r2scan+rvv10 (spin) | 500 | Ca6Cu6P8O32 | 12.021 | 5 | −516.86555 |  | 0.0350 |
| VASP | r2scan+rvv10 (spin) | 600 | Ca6Cu6P8O32 | 12.021 | 14 | −516.97612 | −0.027 | 0.1096 |
| VASP | r2scan+rvv10 (spin) | 500 | O10P2Cu5 | 11.495 | 14 | −153.10725 |  | 0.5840 |
| VASP | r2scan+rvv10 (spin) | 600 | O10P2Cu5 | 11.125 | 14 | −153.20528 | −0.020 | 0.0248 |
| VASP | r2scan+rvv10 (spin) | 600 | O10P2Cu5 | 11.125 | 76 | −153.20523 | −0.021 | 0.0242 |
| VASP | r2scan+rvv10 | 500 | O10P2Cu5 | 11.125 | 31 | −152.05312 |  | 0.3846 |
| VASP | r2scan+rvv10 (spin) | 500 | O10P2Cu5 | 11.125 | 31 | −153.21377 |  | 0.0293 |
| VASP | r2scan+rvv10 (spin) | 500 | O10P2Cu5 | 11.125 | 31 | −153.28994 |  | 0.1359 |
| VASP | r2scan+rvv10 (spin) | 500 | O10P2Cu5 | 11.125 | 31 | −153.28667 |  | 0.2342 |
| VASP | r2scan+rvv10 (spin) | 500 | O10P2Cu5 | 11.125 | 31 | −153.32194 |  | 0.2050 |
| VASP | r2scan+rvv10 (spin) | 500 | O10P2Cu5 | 11.125 | 31 | −153.25912 |  | 0.1609 |
| VASP | r2scan+rvv10 (spin) | 500 | O20P4Cu10 | 11.125 | 16 | −306.66279 |  | 0.1964 |
| VASP | r2scan+rvv10 (spin) | 500 | O10P2Cu5 | 11.125 | 31 | −153.21227 |  | 0.0300 |
| VASP | r2scan+rvv10 (spin) | 600 | O10P2Cu5 | 11.100 | 10 | −153.32504 | −0.001 | 0.0166 |
| VASP | r2scan+rvv10 (spin) | 600 | O20P4Cu10 | 11.126 | 5 | −306.67096 | 0.039 | 0.0144 |
| VASP | r2scan+rvv10 (spin) | 500 | Ca4Cu4P8O28 | 11.849 | 6 | −429.49729 |  | 0.3191 |
| VASP | r2scan+rvv10 (spin) | 600 | Ca4Cu4P8O28 | 11.529 | 4 | −429.68714 | 0.140 | 0.0249 |
| VASP | r2scan+rvv10 | 500 | Ca4Cu4P8O28 | 11.529 | 6 | −427.51275 |  | 0.2536 |
| VASP | r2scan+rvv10 (spin) | 500 | Ca4Cu4P8O28 | 11.529 | 6 | −429.62881 |  | 0.0403 |
| VASP | r2scan+rvv10 (spin) | 500 | Ca4Cu4P8O28 | 11.529 | 6 | −429.62959 |  | 0.0361 |
| VASP | r2scan+rvv10 (spin) | 500 | Ca4Cu4P8O28 | 11.529 | 6 | −429.63223 |  | 0.0359 |
| VASP | r2scan+rvv10 (spin) | 600 | Ca4Cu4P8O28 | 11.529 | 17 | −429.69201 | 0.072 | 0.0276 |
| VASP | r2scan+rvv10 (spin) | 500 | Cu4P8 | 15.946 | 11 | −115.17676 |  | 0.1696 |
| VASP | r2scan+rvv10 | 600 | Cu4P8 | 15.788 | 10 | −115.19845 | 0.019 | 0.0043 |
| VASP | r2scan+rvv10 | 600 | Cu4P8 | 15.788 | 39 | −115.17992 | 0.009 | 0.0275 |
| VASP | r2scan+rvv10 (spin) | 500 | Ca2Cu8P4 | 14.175 | 8 | −150.66044 |  | 0.0920 |
| VASP | r2scan+rvv10 | 600 | Ca2Cu8P4 | 13.999 | 12 | −150.57869 | −0.052 | 0.0023 |
| VASP | r2scan+rvv10 (spin) | 500 | Ca2Cu8P4 | 13.999 | 21 | −150.60399 |  | 0.0238 |
| VASP | r2scan+rvv10 | 500 | Ca2Cu8P4 | 13.999 | 21 | −150.60398 |  | 0.0228 |
| VASP | r2scan+rvv10 | 600 | Ca2Cu8P4 | 13.999 | 36 | −150.55187 | −0.080 | 0.0290 |
| VASP | r2scan+rvv10 (spin) | 500 | P1Cu2 | 13.477 | 10 | −30.36265 |  | 0.0000 |
| VASP | r2scan+rvv10 | 600 | P1Cu2 | 13.272 | 16 | −30.34318 | 0.131 | 0.0000 |
| VASP | r2scan+rvv10 (spin) | 500 | P1Cu2 | 13.272 | 29 | −30.33435 |  | 0.0000 |
| VASP | r2scan+rvv10 | 500 | P1Cu2 | 13.272 | 29 | −30.33435 |  | 0.0000 |
| VASP | r2scan+rvv10 | 600 | P1Cu2 | 13.272 | 104 | −30.33732 | 0.234 | 0.0000 |
| VASP | r2scan+rvv10 (spin) | 500 | P3Ca1Cu4 | 14.738 | 12 | −84.37946 |  | 0.0364 |
| VASP | r2scan+rvv10 | 600 | P3Ca1Cu4 | 14.502 | 15 | −84.31709 | 0.015 | 0.0307 |
| VASP | r2scan+rvv10 (spin) | 500 | P3Ca1Cu4 | 14.502 | 30 | −84.35695 |  | 0.0375 |
| VASP | r2scan+rvv10 | 500 | P3Ca1Cu4 | 14.502 | 30 | −84.35695 |  | 0.0364 |
| VASP | r2scan+rvv10 | 600 | P3Ca1Cu4 | 14.502 | 50 | −84.34685 | −0.121 | 0.0792 |
